# A search under pressure: Sr2HSN

DFT here is VASP in r²SCAN+rVV10.

S40 at 5 GPa, as DFT relaxed it:
P21/m; a 6.615, b 4.025, c 7.047, α 90.0, β 110.3, γ 90.0
Sr 2e 0.711 0.250 0.469
Sr 2e 0.272 0.250 0.989
H 2e 0.672 0.250 0.798
S 2e 0.018 0.250 0.258
N 2e 0.493 0.750 0.239
Sr has 6 S/N at 2.60–2.93 Å; H has 1 N at 1.03 Å.

VASP's OSZICAR for S40 at 5 GPa, and the stress from its OUTCAR, to which the script adds a correction for the finite basis (the Pulay stress):
       N       E                     dE             d eps       ncg     rms          rms(c)
DAV:   1    -0.133561391073E+03   -0.13356E+03   -0.22800E+00  4056   0.889E+00    0.258E+01
DAV:   2    -0.133448215010E+03    0.11318E+00   -0.24815E-01  5408   0.536E+00    0.148E+01
DAV:   3    -0.133456747926E+03   -0.85329E-02   -0.18273E-01  5560   0.197E+00    0.192E+00
DAV:   4    -0.133449330133E+03    0.74178E-02   -0.10335E-01  5720   0.190E+00    0.272E+00
DAV:   5    -0.133447605234E+03    0.17249E-02   -0.33213E-02  5704   0.114E+00    0.129E+00
DAV:   6    -0.133446222336E+03    0.13829E-02   -0.39450E-03  5632   0.483E-01    0.155E-01
DAV:   7    -0.133446214463E+03    0.78728E-05   -0.79974E-04  5440   0.113E-01    0.436E-02
DAV:   8    -0.133446211240E+03    0.32234E-05   -0.25648E-05  4976   0.344E-02    0.190E-02
DAV:   9    -0.133446209649E+03    0.15913E-05   -0.23620E-06  3016   0.116E-02
   1 F= -.13344621E+03 E0= -.13344621E+03  d E =-.791114E-26
  in kB      48.54842    48.23205    48.62667     0.00000     0.00000    -0.11889
  external pressure =       48.47 kB  Pullay stress =        0.00 kB

S53 at 5 GPa, as DFT relaxed it:
P21/c; a 6.649, b 8.116, c 6.974, α 90.0, β 110.7, γ 90.0
Sr 4e 0.223 0.887 0.481
Sr 4e 0.784 0.637 0.501
H 4e 0.829 0.378 0.689
S 4e 0.504 0.375 0.263
N 4e 0.005 0.625 0.248
Sr has 6 S/N at 2.62–2.95 Å; H has 1 N at 1.03 Å.

VASP's OSZICAR for S53 at 5 GPa, and the stress from its OUTCAR, to which the script adds a correction for the finite basis (the Pulay stress):
       N       E                     dE             d eps       ncg     rms          rms(c)
DAV:   1    -0.266978052319E+03   -0.26698E+03   -0.44489E+00  3896   0.101E+01    0.366E+01
DAV:   2    -0.266888543025E+03    0.89509E-01   -0.34471E-01  5392   0.402E+00    0.213E+01
DAV:   3    -0.266892724506E+03   -0.41815E-02   -0.18041E-01  4424   0.159E+00    0.339E+00
DAV:   4    -0.266885255699E+03    0.74688E-02   -0.55847E-02  4840   0.112E+00    0.312E+00
DAV:   5    -0.266885391296E+03   -0.13560E-03   -0.79303E-03  4796   0.453E-01    0.192E+00
DAV:   6    -0.266885132765E+03    0.25853E-03   -0.95111E-04  4904   0.159E-01    0.506E-02
DAV:   7    -0.266885110473E+03    0.22292E-04   -0.24613E-04  4876   0.714E-02    0.947E-02
DAV:   8    -0.266885110650E+03   -0.17715E-06   -0.91175E-06  3216   0.166E-02
   1 F= -.26688511E+03 E0= -.26688511E+03  d E =-.877910E-29
  in kB      48.50796    48.33204    48.70795     0.00000     0.00000    -0.01639
  external pressure =       48.52 kB  Pullay stress =        0.00 kB

S1 at 5 GPa, as DFT relaxed it:
Pnma; a 15.608, b 3.926, c 5.812, α 90.0, β 90.0, γ 90.0
Sr 4c 0.208 0.750 0.354
Sr 4c 0.935 0.750 0.248
H 4c 0.848 0.250 0.075
S 4c 0.074 0.250 0.249
N 4c 0.817 0.250 0.233
Sr has 5 or 6 S/N at 2.43–2.93 Å; H has 1 N at 1.03 Å.

VASP's OSZICAR for S1 at 5 GPa, and the stress from its OUTCAR, to which the script adds a correction for the finite basis (the Pulay stress):
       N       E                     dE             d eps       ncg     rms          rms(c)
DAV:   1    -0.267030792490E+03   -0.26703E+03   -0.41725E+00  4708   0.111E+01    0.363E+01
DAV:   2    -0.267024742807E+03    0.60497E-02   -0.15570E-01  6246   0.212E+00    0.227E+01
DAV:   3    -0.267025473814E+03   -0.73101E-03   -0.15447E-01  5158   0.151E+00    0.694E+00
DAV:   4    -0.267017238271E+03    0.82355E-02   -0.35444E-02  5296   0.883E-01    0.235E+00
DAV:   5    -0.267017740853E+03   -0.50258E-03   -0.37111E-03  6164   0.293E-01    0.165E+00
DAV:   6    -0.267017653310E+03    0.87543E-04   -0.11083E-03  5942   0.157E-01    0.655E-01
DAV:   7    -0.267017640075E+03    0.13235E-04   -0.94653E-05  4922   0.519E-02    0.453E-02
DAV:   8    -0.267017647396E+03   -0.73202E-05   -0.11003E-05  4022   0.184E-02    0.809E-03
DAV:   9    -0.267017647598E+03   -0.20224E-06   -0.37744E-06  3176   0.199E-02
   1 F= -.26701765E+03 E0= -.26701765E+03  d E =-.317571E-34
  in kB      48.04557    48.25834    48.47992     0.00000     0.00000     0.00000
  external pressure =       48.26 kB  Pullay stress =        0.00 kB

SrHN at 5 GPa, as DFT relaxed it:
P21/m; a 3.698, b 3.885, c 5.371, α 90.0, β 97.6, γ 90.0
Sr 2e 0.796 0.250 0.728
H 2e 0.491 0.750 0.893
N 2e 0.725 0.250 0.249
Sr has 6 N at 2.55–2.84 Å; H has 1 N at 1.03 Å.

VASP's OSZICAR for SrHN at 5 GPa, and the stress from its OUTCAR, to which the script adds a correction for the finite basis (the Pulay stress):
       N       E                     dE             d eps       ncg     rms          rms(c)
DAV:   1    -0.690590449734E+02   -0.69059E+02   -0.75902E-01  4136   0.697E+00    0.183E+01
DAV:   2    -0.690213173861E+02    0.37728E-01   -0.79407E-02  6320   0.287E+00    0.112E+01
DAV:   3    -0.690205452187E+02    0.77217E-03   -0.25894E-02  5320   0.117E+00    0.138E+00
DAV:   4    -0.690200537424E+02    0.49148E-03   -0.18664E-03  5040   0.308E-01    0.681E-01
DAV:   5    -0.690200883582E+02   -0.34616E-04   -0.26218E-04  5616   0.123E-01    0.289E-01
DAV:   6    -0.690200857940E+02    0.25642E-05   -0.17164E-05  6192   0.367E-02    0.406E-02
DAV:   7    -0.690200857129E+02    0.81076E-07   -0.61169E-07  3672   0.687E-03
   1 F= -.69020086E+02 E0= -.69020086E+02  d E =-.371580E-21
  in kB      48.25804    48.17776    48.39449     0.00000     0.00000    -0.27955
  external pressure =       48.28 kB  Pullay stress =        0.00 kB

SrS at 5 GPa, as DFT relaxed it:
Fm-3m; a 5.863, b 5.863, c 5.863, α 90.0, β 90.0, γ 90.0
Sr 4a 0.000 0.000 0.000
S 4b 0.500 0.000 0.000
Sr has 6 S at 2.93 Å.

VASP's OSZICAR for SrS at 5 GPa, and the stress from its OUTCAR, to which the script adds a correction for the finite basis (the Pulay stress):
       N       E                     dE             d eps       ncg     rms          rms(c)
DAV:   1    -0.323101301296E+02   -0.32310E+02   -0.67813E-01  1280   0.287E+00    0.110E+01
DAV:   2    -0.322997244249E+02    0.10406E-01   -0.28146E-02  1840   0.532E-01    0.617E+00
DAV:   3    -0.322992055427E+02    0.51888E-03   -0.17517E-02  1584   0.404E-01    0.573E-01
DAV:   4    -0.322986817874E+02    0.52376E-03   -0.32803E-03  1472   0.179E-01    0.724E-01
DAV:   5    -0.322986868699E+02   -0.50825E-05   -0.14470E-04  1584   0.504E-02    0.151E-01
DAV:   6    -0.322986883576E+02   -0.14877E-05   -0.33211E-06  1584   0.776E-03    0.557E-02
DAV:   7    -0.322986889706E+02   -0.61291E-06   -0.23312E-06  1632   0.584E-03    0.289E-02
DAV:   8    -0.322986890912E+02   -0.12062E-06   -0.16774E-07  1104   0.162E-03
   1 F= -.32298689E+02 E0= -.32298689E+02  d E =-.147645E-15
  in kB      49.53421    49.53421    49.53421    -0.00000     0.00000     0.00000
  external pressure =       49.53 kB  Pullay stress =        0.00 kB
